# A search for the full decomposition for F1-1: KRbTa3AuO9

Its self-consistent runs, the preliminary ones and those for corrections included. Energies and band edges depend on the cutoff and k-points, and different programs and functionals share no zero
| Program | Functional | Cutoff (eV) | Cell | Å³/atom | k-points | Energy (eV) | Pressure (GPa) | Largest force (eV/Å) |
| --- | --- | --- | --- | --- | --- | --- | --- | --- |
| VASP | r2scan+rvv10 (spin) | 500 | Au4O6 | 13.332 | 12 | −233.86840 |  | 0.1084 |
| VASP | r2scan+rvv10 | 600 | Au4O6 | 12.980 | 10 | −233.91431 | 0.124 | 0.0069 |
| VASP | r2scan+rvv10 | 600 | Au4O6 | 12.980 | 44 | −233.91464 | 0.138 | 0.0080 |
| VASP | r2scan+rvv10 (spin) | 500 | K4Ta8O22 | 12.392 | 4 | −669.77769 |  | 0.0743 |
| VASP | r2scan+rvv10 | 600 | K4Ta8O22 | 12.300 | 4 | −669.82407 | 0.037 | 0.0143 |
| VASP | r2scan+rvv10 | 600 | K4Ta8O22 | 12.300 | 10 | −669.82585 | 0.021 | 0.0152 |
| VASP | r2scan+rvv10 (spin) | 500 | Rb1Ta1O3 | 13.337 | 14 | −98.36194 |  | 0.2224 |
| VASP | r2scan+rvv10 | 600 | Rb1Ta1O3 | 13.127 | 12 | −98.37340 | 0.138 | 0.0245 |
| VASP | r2scan+rvv10 | 600 | Rb1Ta1O3 | 13.127 | 40 | −98.37853 | 0.097 | 0.0730 |
| VASP | r2scan+rvv10 (spin) | 500 | Rb4Ta4O12 | 16.661 | 8 | −393.30825 |  | 0.1655 |
| VASP | r2scan+rvv10 | 600 | Rb4Ta4O12 | 16.462 | 6 | −393.33795 | 0.108 | 0.0112 |
| VASP | r2scan+rvv10 | 600 | Rb4Ta4O12 | 16.462 | 23 | −393.33869 | −0.018 | 0.0118 |
| VASP | r2scan+rvv10 (spin) | 500 | K6Au4 | 33.345 | 8 | −249.13063 |  | 0.1047 |
| VASP | r2scan+rvv10 | 600 | K6Au4 | 32.311 | 12 | −249.11369 | 0.014 | 0.0104 |
| VASP | r2scan+rvv10 (spin) | 500 | K6Au4 | 32.311 | 33 | −249.09596 |  | 0.0223 |
| VASP | r2scan+rvv10 | 500 | K6Au4 | 32.311 | 33 | −249.09596 |  | 0.0238 |
| VASP | r2scan+rvv10 | 600 | K6Au4 | 32.311 | 44 | −249.12768 | 0.221 | 0.0237 |
| VASP | r2scan+rvv10 (spin) | 500 | Rb20Au12 | 40.743 | 3 | −916.86136 |  | 0.1294 |
| VASP | r2scan+rvv10 (spin) | 600 | Rb20Au12 | 39.641 | 4 | −917.53713 | 0.011 | 0.0036 |
| VASP | r2scan+rvv10 (spin) | 500 | Rb20Au12 | 39.641 | 6 | −917.38911 |  | 0.0105 |
| VASP | r2scan+rvv10 | 500 | Rb20Au12 | 39.641 | 6 | −917.38909 |  | 0.0118 |
| VASP | r2scan+rvv10 | 600 | Rb20Au12 | 39.641 | 12 | −917.45714 | 0.026 | 0.0071 |
| VASP | r2scan+rvv10 (spin) | 500 | K20Au12 | 35.634 | 4 | −763.56142 |  | 0.1054 |
| VASP | r2scan+rvv10 | 600 | K20Au12 | 34.956 | 4 | −763.67153 | 0.008 | 0.0119 |
| VASP | r2scan+rvv10 (spin) | 500 | K20Au12 | 34.956 | 9 | −763.54730 |  | 0.0160 |
| VASP | r2scan+rvv10 | 500 | K20Au12 | 34.956 | 9 | −763.54731 |  | 0.0169 |
| VASP | r2scan+rvv10 | 600 | K20Au12 | 34.956 | 12 | −763.64600 | −0.007 | 0.0144 |
| VASP | r2scan+rvv10 (spin) | 500 | Ta8Au1 | 17.880 | 11 | −455.65733 |  | 0.1760 |
| VASP | r2scan+rvv10 | 600 | Ta8Au1 | 17.728 | 15 | −455.72928 | 0.021 | 0.0060 |
| VASP | r2scan+rvv10 (spin) | 500 | Ta8Au1 | 17.728 | 26 | −455.65043 |  | 0.1448 |
| VASP | r2scan+rvv10 | 500 | Ta8Au1 | 17.728 | 26 | −455.65043 |  | 0.1446 |
| VASP | r2scan+rvv10 | 600 | Ta8Au1 | 17.728 | 48 | −455.73647 | −0.047 | 0.1764 |
| VASP | r2scan+rvv10 (spin) | 500 | K2Rb1Au2 | 35.277 | 11 | −132.19720 |  | 0.1007 |
| VASP | r2scan+rvv10 | 600 | K2Rb1Au2 | 34.148 | 12 | −132.14981 | 0.003 | 0.0032 |
| VASP | r2scan+rvv10 (spin) | 500 | K2Rb1Au2 | 34.148 | 33 | −132.16305 |  | 0.0091 |
| VASP | r2scan+rvv10 | 500 | K2Rb1Au2 | 34.148 | 33 | −132.16305 |  | 0.0094 |
| VASP | r2scan+rvv10 | 600 | K2Rb1Au2 | 34.148 | 54 | −132.18855 | −0.067 | 0.0226 |
| VASP | r2scan+rvv10 (spin) | 500 | K3Rb3Au4 | 36.955 | 8 | −271.94009 |  | 0.0636 |
| VASP | r2scan+rvv10 (spin) | 600 | K3Rb3Au4 | 36.478 | 10 | −271.96866 | −0.019 | 0.0061 |
| VASP | r2scan+rvv10 | 500 | K3Rb3Au4 | 36.478 | 19 | −271.86739 |  | 0.0185 |
| VASP | r2scan+rvv10 (spin) | 500 | K3Rb3Au4 | 36.478 | 19 | −271.91593 |  | 0.0440 |
| VASP | r2scan+rvv10 (spin) | 600 | K3Rb3Au4 | 36.478 | 33 | −271.93675 | 0.032 | 0.0412 |
| VASP | r2scan+rvv10 (spin) | 500 | Au4Rb5 | 37.037 | 9 | −279.25086 |  | 0.0781 |
| VASP | r2scan+rvv10 | 600 | Au4Rb5 | 36.155 | 12 | −279.25551 | 0.037 | 0.0097 |
| VASP | r2scan+rvv10 (spin) | 500 | Au4Rb5 | 36.155 | 31 | −279.26655 |  | 0.0214 |
| VASP | r2scan+rvv10 | 500 | Au4Rb5 | 36.155 | 31 | −279.26656 |  | 0.0216 |
| VASP | r2scan+rvv10 | 600 | Au4Rb5 | 36.155 | 57 | −279.28831 | −0.007 | 0.0220 |

Further known sources of error: forms, sites, paths or phases that the search missed.
